# HSE06 under pressure for S634: Li2Cr2AsBr5

Its self-consistent runs, the preliminary ones and those for corrections included. Energies and band edges depend on the cutoff and k-points, and different programs and functionals share no zero. A gap that is reported also takes in k-points off these meshes
| Program | Functional | Cutoff (eV) | Cell | Å³/atom | k-points | Energy (eV) | Band edges on its mesh (eV) | Pressure (GPa) | Largest force (eV/Å) |
| --- | --- | --- | --- | --- | --- | --- | --- | --- | --- |
| Our DFT code | r2scan+rvv10 (spin) | 500 | Li4Cr4As2Br10 | 23.410 | 43 | −52011.86809 | 4.8151 5.9165 | −0.012 | 0.0024 |
| Our DFT code | r2scan+rvv10 (spin) | 500 | Li4Cr4As2Br10 | 23.645 | 43 | −52011.85834 | 4.7202 5.7814 | −0.357 | 0.0014 |
| Our DFT code | r2scan+rvv10 (spin) | 500 | Li4Cr4As2Br10 | 23.645 | 43 | −52011.86243 | 4.7053 5.8164 | −0.232 | 0.0019 |
| Our DFT code | r2scan+rvv10 (spin) | 500 | Li4Cr4As2Br10 | 23.645 | 43 | −52011.86063 | 4.6996 5.8048 | −0.281 | 0.0021 |
| Our DFT code | r2scan+rvv10 (spin) | 500 | Li4Cr4As2Br10 | 23.410 | 43 | −52011.86532 | 4.8290 5.9271 | 0.010 | 0.0011 |
| Our DFT code | r2scan+rvv10 (spin) | 500 | Li4Cr4As2Br10 | 23.410 | 43 | −52011.86305 | 4.8131 5.9166 | −0.023 | 0.0005 |
| Our DFT code | r2scan+rvv10 (spin) | 500 | Li4Cr4As2Br10 | 23.410 | 43 | −52011.86346 | 4.8150 5.9163 | 0.003 | 0.0012 |
| Our DFT code | r2scan+rvv10 (spin) | 500 | Li4Cr4As2Br10 | 22.946 | 43 | −52011.85367 | 5.0397 6.1372 | 0.537 | 0.0017 |
| Our DFT code | r2scan+rvv10 (spin) | 500 | Li4Cr4As2Br10 | 23.883 | 43 | −52011.85223 | 4.5967 5.7020 | −0.501 | 0.0008 |
| Our DFT code | r2scan+rvv10 (spin) | 500 | Li4Cr4As2Br10 | 22.946 | 43 | −52011.85367 | 5.0394 6.1373 | 0.538 | 0.0018 |
| Our DFT code | r2scan+rvv10 (spin) | 500 | Li4Cr4As2Br10 | 23.883 | 43 | −52011.85224 | 4.5970 5.7019 | −0.501 | 0.0008 |
| Our DFT code | hse06 (spin) | 500 | Li4Cr4As2Br10 | 23.410 | 10 | −51912.40980 | 4.5848 6.2558 |  |  |
| Our DFT code | r2scan+rvv10 (spin) | 500 | Li4Cr4As2Br10 | 22.946 | 43 | −52011.85367 | 5.0395 6.1375 |  |  |
| Our DFT code | r2scan+rvv10 (spin) | 500 | Li4Cr4As2Br10 | 23.410 | 43 | −52011.86809 | 4.8152 5.9166 |  |  |
| Our DFT code | r2scan+rvv10 (spin) | 500 | Li4Cr4As2Br10 | 23.883 | 43 | −52011.85224 | 4.5970 5.7020 |  |  |
| Our DFT code | hse06 (spin) | 500 | Li4Cr4As2Br10 | 22.946 | 10 | −51912.33035 | 4.7985 6.4865 |  |  |
| Our DFT code | hse06 (spin) | 500 | Li4Cr4As2Br10 | 23.410 | 10 | −51912.41166 | 4.5860 6.2626 |  |  |
| Our DFT code | hse06 (spin) | 500 | Li4Cr4As2Br10 | 23.883 | 10 | −51912.46359 | 4.3782 6.0460 |  |  |
